# Fermi surface and conduction: Sc2Ti3Si3H30, polymorph S23

The nominal charges in Sc2Ti3Si3H30 are Sc +3, Ti +4, Si +4 and H -1.

The Fermi surface of state S23, which stands for 100% of the polymorph at 300 K (VASP, r²SCAN without spin polarisation or U; no spin–orbit coupling; BoltzTraP2; directions are Cartesian; ± is the change on a mesh twice as coarse)
| Quantity at 300 K | Value |
| --- | --- |
| Bands that are partly filled | 3 |
| The widest one's width (eV) | 2.08 |
| States per eV and atom | 0.0625 ± 0.0013 |
| Mean σ/τ (10¹⁹ S/(m s)) | 5.32 ± 0.24 |
| Unscreened plasma energy along (0.00, 0.00, 1.00) (eV) | under 0.01 |
| Unscreened plasma energy along (0.00, 1.00, 0.00) (eV) | 0.99 ± 0.05 |
| Unscreened plasma energy along (1.00, 0.00, 0.00) (eV) | 2.61 ± 0.06 |
| Root mean square speed (10⁶ m/s) | 0.41 |
| Resistivity times free path, for grains side by side (10⁻¹⁶ Ω m²) | 81.7 ± 0.8 |
| Seebeck coefficient with one time between collisions (μV/K) | +3.1 ± 1.0 |

Conditions
The crystal conducts over twenty times worse along (0.00, 0.00, 1.00) than across it, so band transport hardly applies that way.

Wall time and hardware
VASP, r²SCAN, the density and the bands on the dense mesh, with their sums; 38 atoms; 3344 s on 16 CPUs (Intel Xeon)
